# A search for the first reaction for F1-1: K2TlAgHg2Sb6O18

Its self-consistent runs, the preliminary ones and those for corrections included. Energies and band edges depend on the program, functional, cutoff and k-points. VASP's pressures are less well converged than its energies
| Program | Functional | Cutoff (eV) | Cell | Å³/atom | k-points | Energy (eV) | Pressure (GPa) | Largest force (eV/Å) |
| --- | --- | --- | --- | --- | --- | --- | --- | --- |
| VASP | r2scan+rvv10 (spin) | 500 | Ag6Hg2 | 18.303 | 9 | −209.60367 |  | 0.0257 |
| VASP | r2scan+rvv10 | 600 | Ag6Hg2 | 17.900 | 12 | −210.14718 | 0.044 | 0.0015 |
| VASP | r2scan+rvv10 (spin) | 500 | Ag6Hg2 | 17.900 | 24 | −209.84888 |  | 0.0393 |
| VASP | r2scan+rvv10 | 500 | Ag6Hg2 | 17.900 | 24 | −209.84888 |  | 0.0334 |
| VASP | r2scan+rvv10 | 600 | Ag6Hg2 | 17.900 | 40 | −209.99710 | 0.100 | 0.0469 |
| VASP | r2scan+rvv10 (spin) | 500 | Hg4Sb4O14 | 12.825 | 3 | −403.93279 |  | 0.0116 |
| VASP | r2scan+rvv10 | 600 | Hg4Sb4O14 | 12.697 | 3 | −403.98302 | −0.025 | 0.0071 |
| VASP | r2scan+rvv10 | 600 | Hg4Sb4O14 | 12.697 | 8 | −403.99378 | 0.045 | 0.0056 |
| VASP | r2scan+rvv10 | 600 | Hg4Sb4O14 | 12.697 | 8 | −403.99379 | 0.044 | 0.0058 |
| VASP | r2scan+rvv10 (spin) | 500 | K2Sb10O26 | 13.187 | 7 | −481.03727 |  | 0.1087 |
| VASP | r2scan+rvv10 | 600 | K2Sb10O26 | 13.044 | 5 | −481.06710 | 0.128 | 0.0309 |
| VASP | r2scan+rvv10 | 600 | K2Sb10O26 | 13.044 | 22 | −481.07710 | 0.097 | 0.0226 |
| VASP | r2scan+rvv10 (spin) | 500 | K12Sb12O36 | 14.912 | 4 | −719.39823 |  | 0.0498 |
| VASP | r2scan+rvv10 | 600 | K12Sb12O36 | 14.712 | 2 | −719.47347 | 0.076 | 0.0166 |
| VASP | r2scan+rvv10 | 600 | K12Sb12O36 | 14.712 | 6 | −719.48728 | −0.084 | 0.0076 |
| VASP | r2scan+rvv10 (spin) | 500 | Tl2Sb2O6 | 18.069 | 8 | −204.62091 |  | 0.0560 |
| VASP | r2scan+rvv10 | 600 | Tl2Sb2O6 | 17.316 | 5 | −204.64824 | 0.068 | 0.0054 |
| VASP | r2scan+rvv10 | 600 | Tl2Sb2O6 | 17.316 | 35 | −204.64896 | 0.049 | 0.0064 |
| VASP | r2scan+rvv10 (spin) | 500 | Sb4O8 | 12.907 | 13 | −166.10136 |  | 0.0462 |
| VASP | r2scan+rvv10 | 600 | Sb4O8 | 12.714 | 12 | −166.12667 | −0.065 | 0.0104 |
| VASP | r2scan+rvv10 | 600 | Sb4O8 | 12.714 | 42 | −166.12369 | −0.063 | 0.0106 |
| VASP | r2scan+rvv10 (spin) | 500 | K8Ag4Sb12O36 | 14.508 | 4 | −748.96908 |  | 0.1043 |
| VASP | r2scan+rvv10 | 600 | K8Ag4Sb12O36 | 14.277 | 2 | −749.11025 | 0.011 | 0.0065 |
| VASP | r2scan+rvv10 | 600 | K8Ag4Sb12O36 | 14.277 | 6 | −749.13553 | 0.001 | 0.0111 |
| VASP | r2scan+rvv10 (spin) | 500 | Ba4F10 | 16.908 | 8 | −188.24522 |  | 0.0803 |
| VASP | r2scan+rvv10 (spin) | 600 | Ba4F10 | 16.628 | 12 | −188.27629 | −0.018 | 0.0041 |
| VASP | r2scan+rvv10 | 500 | Ba4F10 | 16.628 | 17 | −187.78179 |  | 0.1490 |
| VASP | r2scan+rvv10 (spin) | 500 | Ba4F10 | 16.628 | 17 | −188.26484 |  | 0.0253 |
| VASP | r2scan+rvv10 (spin) | 500 | Ba4F10 | 16.628 | 17 | −187.78176 |  | 0.1479 |
| VASP | r2scan+rvv10 (spin) | 500 | Ba4F10 | 16.628 | 17 | −188.26003 |  | 0.0347 |
| VASP | r2scan+rvv10 (spin) | 500 | Ba4F10 | 16.628 | 17 | −188.25931 |  | 0.0370 |
| VASP | r2scan+rvv10 (spin) | 500 | Ba4F10 | 16.628 | 17 | −188.09515 |  | 0.1698 |
| VASP | r2scan+rvv10 (spin) | 500 | Ba8F20 | 16.628 | 12 | −376.52258 |  | 0.0342 |
| VASP | r2scan+rvv10 (spin) | 600 | Ba4F10 | 16.628 | 42 | −188.26667 | −0.035 | 0.0606 |
| VASP | r2scan+rvv10 (spin) | 500 | Ba1F2 | 19.762 | 10 | −45.63153 |  | 0.0000 |
| VASP | r2scan+rvv10 | 600 | Ba1F2 | 19.520 | 8 | −45.62520 | 0.014 | 0.0000 |
| VASP | r2scan+rvv10 | 600 | Ba1F2 | 19.520 | 20 | −45.62528 | −0.003 | 0.0000 |
| VASP | r2scan+rvv10 (spin) | 500 | Ba4F8 | 17.914 | 10 | −182.44329 |  | 0.0223 |
| VASP | r2scan+rvv10 | 600 | Ba4F8 | 17.558 | 8 | −182.44201 | 0.010 | 0.0231 |
| VASP | r2scan+rvv10 | 600 | Ba4F8 | 17.558 | 28 | −182.44258 | −0.004 | 0.0231 |
| VASP | r2scan+rvv10 (spin) | 500 | Ba2F4 | 17.015 | 10 | −90.81487 |  | 0.0000 |
| VASP | r2scan+rvv10 | 600 | Ba2F4 | 16.470 | 8 | −90.82953 | 0.026 | 0.0000 |
| VASP | r2scan+rvv10 | 600 | Ba2F4 | 16.470 | 24 | −90.82941 | −0.006 | 0.0000 |
| VASP | r2scan+rvv10 (spin) | 500 | K1F1 | 18.802 | 10 | −16.90107 |  | 0.0000 |
| VASP | r2scan+rvv10 | 600 | K1F1 | 18.371 | 10 | −16.90203 | 0.036 | 0.0000 |
| VASP | r2scan+rvv10 | 600 | K1F1 | 18.371 | 29 | −16.90196 | 0.000 | 0.0000 |
| VASP | r2scan+rvv10 (spin) | 500 | Ba1Sb2O6 | 15.912 | 13 | −131.60649 |  | 0.0340 |
| VASP | r2scan+rvv10 | 600 | Ba1Sb2O6 | 15.693 | 7 | −131.63815 | −0.030 | 0.0023 |
| VASP | r2scan+rvv10 | 600 | Ba1Sb2O6 | 15.693 | 24 | −131.63962 | −0.032 | 0.0028 |
| VASP | r2scan+rvv10 (spin) | 500 | K8Sb8O12F24 | 15.707 | 4 | −533.12723 |  | 0.1349 |
| VASP | r2scan+rvv10 | 600 | K8Sb8O12F24 | 15.110 | 4 | −533.21310 | 0.000 | 0.0354 |
| VASP | r2scan+rvv10 | 600 | K8Sb8O12F24 | 15.110 | 12 | −533.22041 | −0.068 | 0.0489 |
